# Canting by spin–orbit coupling for S2: TiMn2Se4O2

Its self-consistent runs, the preliminary ones and those for corrections included. Energies and band edges depend on the cutoff and k-points, and different programs and functionals share no zero. Total energies with spin–orbit coupling can't be compared with those without it. A gap that is reported also takes in k-points off these meshes
| Program | Functional | Cutoff (eV) | Cell | Å³/atom | k-points | Energy (eV) | Band edges on its mesh (eV) | Pressure (GPa) | Largest force (eV/Å) |
| --- | --- | --- | --- | --- | --- | --- | --- | --- | --- |
| Our DFT code | r2scan+rvv10 (spin–orbit) | 500 | Mn4Ti2O4Se8 | 18.002 | 24 | −66689.66578 | 9.7893 10.5710 |  |  |
| Our DFT code | r2scan+rvv10 (spin–orbit) | 500 | Mn4Ti2O4Se8 | 18.002 | 24 | −66689.66561 | 9.7909 10.5704 |  |  |
| Our DFT code | r2scan+rvv10 (spin–orbit) | 500 | Mn4Ti2O4Se8 | 18.002 | 24 | −66689.66563 | 9.8021 10.5695 |  |  |
| Our DFT code | r2scan+rvv10 (spin–orbit) | 500 | Mn4Ti2O4Se8 | 18.002 | 24 | −66689.66575 | 9.7906 10.5740 |  |  |
| Our DFT code | r2scan+rvv10 (spin–orbit) | 500 | Mn4Ti2O4Se8 | 18.002 | 24 | −66689.66564 | 9.7887 10.5741 |  |  |
| Our DFT code | r2scan+rvv10 (spin–orbit) | 500 | Mn4Ti2O4Se8 | 18.002 | 24 | −66689.66566 | 9.7807 10.5740 |  |  |
| Our DFT code | r2scan+rvv10 (spin–orbit) | 500 | Mn4Ti2O4Se8 | 18.002 | 24 | −66689.66482 | 9.7789 10.5728 |  |  |
| Our DFT code | r2scan+rvv10 (spin–orbit) | 500 | Mn4Ti2O4Se8 | 18.002 | 24 | −66689.66467 | 9.7820 10.5729 |  |  |
| Our DFT code | r2scan+rvv10 (spin–orbit) | 500 | Mn4Ti2O4Se8 | 18.002 | 24 | −66689.66475 | 9.7887 10.5728 |  |  |
| Our DFT code | r2scan+rvv10 (spin–orbit) | 500 | Mn4Ti2O4Se8 | 18.002 | 24 | −66689.66521 | 9.8008 10.5740 |  |  |
| Our DFT code | r2scan+rvv10 (spin–orbit) | 500 | Mn4Ti2O4Se8 | 18.002 | 24 | −66689.66506 | 9.8033 10.5739 |  |  |
| Our DFT code | r2scan+rvv10 (spin–orbit) | 500 | Mn4Ti2O4Se8 | 18.002 | 24 | −66689.66513 | 9.8105 10.5739 |  |  |
| Our DFT code | r2scan+rvv10 (spin) | 500 | Mn4Ti2O4Se8 | 18.002 | 20 | −66722.09307 | 9.7611 10.5748 | −0.715 | 0.1347 |
